# A search for hops corrected by DFT for S1: MnAg2B12O21

Its self-consistent runs
| Program | Functional | Cutoff (eV) | Cell | Å³/atom | k-points | Energy (eV) | Pressure (GPa) | Largest force (eV/Å) |
| --- | --- | --- | --- | --- | --- | --- | --- | --- |
| VASP | r2scan+rvv10 (spin, charge +1) | 600 | Ag5Mn2B24O42 | 9.886 | 5 | −710.47559 | −1.609 | 1.0531 |
| VASP | r2scan+rvv10 (spin, charge +1) | 600 | Ag5Mn2B24O42 | 9.886 | 5 | −711.26062 | −0.753 | 0.8793 |
| VASP | r2scan+rvv10 (spin, charge +1) | 600 | Ag5Mn2B24O42 | 9.886 | 5 | −711.43295 | −0.389 | 1.3254 |
| VASP | r2scan+rvv10 (spin, charge +1) | 600 | Ag5Mn2B24O42 | 9.886 | 5 | −711.59567 | −0.458 | 0.4931 |
| VASP | r2scan+rvv10 (spin, charge +1) | 600 | Ag5Mn2B24O42 | 9.886 | 5 | −711.62644 | −0.918 | 0.3855 |
| VASP | r2scan+rvv10 (spin, charge +1) | 600 | Ag5Mn2B24O42 | 9.886 | 5 | −710.46186 | −1.645 | 1.0690 |
| VASP | r2scan+rvv10 (spin, charge +1) | 600 | Ag5Mn2B24O42 | 9.886 | 5 | −711.26394 | −0.783 | 0.8417 |
| VASP | r2scan+rvv10 (spin, charge +1) | 600 | Ag5Mn2B24O42 | 9.886 | 5 | −711.40370 | −0.335 | 1.4089 |
| VASP | r2scan+rvv10 (spin, charge +1) | 600 | Ag5Mn2B24O42 | 9.886 | 5 | −711.59032 | −0.400 | 0.3637 |
| VASP | r2scan+rvv10 (spin, charge +1) | 600 | Ag5Mn2B24O42 | 9.886 | 5 | −711.62296 | −1.041 | 0.2774 |
| VASP | r2scan+rvv10 (spin, charge +1) | 600 | Ag5Mn2B24O42 | 9.886 | 5 | −709.99309 | −2.922 | 0.5871 |
| VASP | r2scan+rvv10 (spin, charge +1) | 600 | Ag5Mn2B24O42 | 9.886 | 5 | −710.22724 | −0.916 | 0.2796 |
| VASP | r2scan+rvv10 (spin, charge +1) | 600 | Ag5Mn2B24O42 | 9.886 | 5 | −710.30434 | −0.656 | 0.3110 |
| VASP | r2scan+rvv10 (spin, charge +1) | 600 | Ag5Mn2B24O42 | 9.886 | 5 | −710.54596 | −0.484 | 0.4588 |
| VASP | r2scan+rvv10 (spin, charge +1) | 600 | Ag5Mn2B24O42 | 9.886 | 5 | −710.48483 | −1.139 | 1.7789 |
| VASP | r2scan+rvv10 (spin, charge +1) | 600 | Ag5Mn2B24O42 | 9.886 | 5 | −710.67697 | −2.069 | 0.5003 |
| VASP | r2scan+rvv10 (spin, charge +1) | 600 | Ag5Mn2B24O42 | 9.886 | 5 | −710.69193 | −1.298 | 0.5241 |
| VASP | r2scan+rvv10 (spin, charge +1) | 600 | Ag5Mn2B24O42 | 9.886 | 5 | −710.73319 | −1.650 | 0.1759 |
| VASP | r2scan+rvv10 (spin, charge +1) | 600 | Ag5Mn2B24O42 | 9.886 | 5 | −710.39327 | −1.578 | 1.0398 |
| VASP | r2scan+rvv10 (spin, charge +1) | 600 | Ag5Mn2B24O42 | 9.886 | 5 | −711.16131 | −0.351 | 0.8718 |
| VASP | r2scan+rvv10 (spin, charge +1) | 600 | Ag5Mn2B24O42 | 9.886 | 5 | −711.31641 | 0.259 | 1.6194 |
| VASP | r2scan+rvv10 (spin, charge +1) | 600 | Ag5Mn2B24O42 | 9.886 | 5 | −711.50775 | −0.279 | 0.4908 |
| VASP | r2scan+rvv10 (spin, charge +1) | 600 | Ag5Mn2B24O42 | 9.886 | 5 | −711.53017 | −0.768 | 0.2957 |
| VASP | r2scan+rvv10 (spin, charge +1) | 600 | Ag5Mn2B24O42 | 9.886 | 5 | −711.54121 | −0.919 | 0.1088 |
| VASP | r2scan+rvv10 (spin, charge +1) | 600 | Ag5Mn2B24O42 | 9.886 | 5 | −711.55323 | −0.894 | 0.1214 |
